# A search for the full decomposition for S10: BeCr2Pt2F12

Its self-consistent runs, the preliminary ones and those for corrections included. Energies and band edges depend on the cutoff and k-points, and different programs and functionals share no zero
| Program | Functional | Cutoff (eV) | Cell | Å³/atom | k-points | Energy (eV) | Pressure (GPa) | Largest force (eV/Å) |
| --- | --- | --- | --- | --- | --- | --- | --- | --- |
| VASP | r2scan+rvv10 (spin) | 500 | Be3F6 | 10.979 | 13 | −61.48928 |  | 0.0410 |
| VASP | r2scan+rvv10 | 600 | Be3F6 | 10.496 | 7 | −61.50010 | 0.068 | 0.0113 |
| VASP | r2scan+rvv10 | 600 | Be3F6 | 10.496 | 38 | −61.50019 | 0.062 | 0.0113 |
| VASP | r2scan+rvv10 (spin) | 500 | Cr2F6 | 11.575 | 13 | −74.85068 |  | 0.0177 |
| VASP | r2scan+rvv10 (spin) | 600 | Cr2F6 | 11.191 | 10 | −74.88554 | 0.050 | 0.0009 |
| VASP | r2scan+rvv10 | 500 | Cr2F6 | 11.191 | 13 | −69.35728 |  | 0.3524 |
| VASP | r2scan+rvv10 (spin) | 500 | Cr2F6 | 11.191 | 13 | −74.86256 |  | 0.0130 |
| VASP | r2scan+rvv10 (spin) | 500 | Cr2F6 | 11.191 | 13 | −74.87899 |  | 0.0299 |
| VASP | r2scan+rvv10 (spin) | 500 | Cr4F12 | 11.191 | 16 | −149.72377 |  | 0.0511 |
| VASP | r2scan+rvv10 (spin) | 500 | Cr4F12 | 11.191 | 8 | −149.74212 |  | 0.0529 |
| VASP | r2scan+rvv10 (spin) | 600 | Cr2F6 | 11.191 | 32 | −74.90260 | −0.346 | 0.0463 |
| VASP | r2scan+rvv10 (spin) | 500 | Pt2F8 | 13.053 | 12 | −139.07208 |  | 0.0922 |
| VASP | r2scan+rvv10 | 600 | Pt2F8 | 12.282 | 8 | −139.10677 | −0.034 | 0.0089 |
| VASP | r2scan+rvv10 | 600 | Pt2F8 | 12.282 | 42 | −139.10974 | 0.135 | 0.0138 |
| VASP | r2scan+rvv10 (spin) | 500 | Cr1Pt1 | 14.829 | 24 | −68.03905 |  | 0.0000 |
| VASP | r2scan+rvv10 (spin) | 600 | Cr1Pt1 | 14.744 | 70 | −68.02793 | −0.010 | 0.0000 |
| VASP | r2scan+rvv10 (spin) | 500 | Cr2Pt2 | 14.744 | 80 | −136.44223 |  | 0.0000 |
| VASP | r2scan+rvv10 (spin) | 500 | Cr1Pt1 | 14.744 | 144 | −68.00344 |  | 0.0000 |
| VASP | r2scan+rvv10 (spin) | 500 | Cr1Pt1 | 14.744 | 135 | −68.01244 |  | 0.0000 |
| VASP | r2scan+rvv10 (spin) | 500 | Cr2Pt2 | 14.744 | 75 | −135.70122 |  | 0.0000 |
| VASP | r2scan+rvv10 (spin) | 500 | Cr2Pt2 | 14.744 | 75 | −135.96272 |  | 0.0000 |
| VASP | r2scan+rvv10 (spin) | 500 | Cr1Pt1 | 14.744 | 150 | −68.01443 |  | 0.0000 |
| VASP | r2scan+rvv10 (spin) | 500 | Cr2Pt2 | 14.744 | 128 | −136.28362 |  | 0.0000 |
| VASP | r2scan+rvv10 (spin) | 500 | Cr2Pt2 | 14.744 | 132 | −135.83018 |  | 0.0000 |
| VASP | r2scan+rvv10 (spin) | 500 | Cr1Pt1 | 14.744 | 144 | −68.01259 |  | 0.0000 |
| VASP | r2scan+rvv10 (spin) | 600 | Cr2Pt2 | 14.168 | 24 | −136.97284 | −0.022 | 0.0000 |
| VASP | r2scan+rvv10 (spin) | 600 | Cr2Pt2 | 14.197 | 24 | −136.94095 | −0.043 | 0.0000 |
| VASP | r2scan+rvv10 (spin) | 600 | Cr2Pt2 | 14.197 | 189 | −136.96691 | −0.783 | 0.0000 |
| VASP | r2scan+rvv10 (spin) | 500 | Cr1Pt1 | 14.829 | 135 | −68.01520 |  | 0.0000 |
| VASP | r2scan+rvv10 (spin) | 500 | Cr2Pt2 | 14.829 | 80 | −136.50746 |  | 0.0000 |
| VASP | r2scan+rvv10 (spin) | 500 | Cr1Pt1 | 14.829 | 144 | −68.00589 |  | 0.0000 |
| VASP | r2scan+rvv10 (spin) | 600 | Cr2Pt2 | 14.143 | 24 | −136.93989 | 0.033 | 0.0000 |
| VASP | r2scan+rvv10 (spin) | 600 | Cr2Pt2 | 14.199 | 24 | −136.94094 | −0.092 | 0.0000 |
| VASP | r2scan+rvv10 (spin) | 500 | Cr1Pt1 | 14.197 | 144 | −67.86779 |  | 0.0000 |
| VASP | r2scan+rvv10 (spin) | 500 | Cr2Pt2 | 14.197 | 80 | −136.91727 |  | 0.0000 |
| VASP | r2scan+rvv10 (spin) | 500 | Cr2Pt2 | 14.197 | 84 | −135.94355 |  | 0.0000 |
| VASP | r2scan+rvv10 (spin) | 500 | Cr1Pt1 | 14.197 | 147 | −67.87003 |  | 0.0000 |
| VASP | r2scan+rvv10 (spin) | 500 | Cr2Pt2 | 14.197 | 84 | −136.33521 |  | 0.0000 |
| VASP | r2scan+rvv10 (spin) | 500 | Cr1Pt1 | 14.197 | 165 | −67.87026 |  | 0.0000 |
| VASP | r2scan+rvv10 (spin) | 500 | Be4Cr1Pt3 | 11.226 | 10 | −192.28714 |  | 0.0867 |
| VASP | r2scan+rvv10 (spin) | 600 | Be4Cr1Pt3 | 11.138 | 16 | −192.25865 | 0.141 | 0.0108 |
| VASP | r2scan+rvv10 | 500 | Be4Cr1Pt3 | 11.138 | 35 | −190.63481 |  | 0.4199 |
| VASP | r2scan+rvv10 (spin) | 500 | Be4Cr1Pt3 | 11.138 | 35 | −192.25361 |  | 0.0402 |
| VASP | r2scan+rvv10 (spin) | 500 | Be8Cr2Pt6 | 11.138 | 46 | −384.27994 |  | 0.2094 |
| VASP | r2scan+rvv10 (spin) | 500 | Be8Cr2Pt6 | 11.138 | 20 | −384.50116 |  | 0.0229 |
| VASP | r2scan+rvv10 (spin) | 600 | Be4Cr1Pt3 | 11.138 | 58 | −192.29099 | 0.149 | 0.0427 |
| VASP | r2scan+rvv10 (spin) | 500 | Be2Cr1Pt1 | 10.993 | 10 | −78.22621 |  | 0.0000 |
| VASP | r2scan+rvv10 (spin) | 600 | Be2Cr1Pt1 | 10.870 | 16 | −78.25580 | 0.172 | 0.0000 |
| VASP | r2scan+rvv10 | 500 | Be2Cr1Pt1 | 10.870 | 29 | −76.54779 |  | 0.0000 |
| VASP | r2scan+rvv10 (spin) | 500 | Be2Cr1Pt1 | 10.870 | 29 | −78.21986 |  | 0.0000 |
| VASP | r2scan+rvv10 (spin) | 500 | Be4Cr2Pt2 | 10.870 | 39 | −155.94504 |  | 0.0000 |
| VASP | r2scan+rvv10 (spin) | 500 | Be4Cr2Pt2 | 10.870 | 35 | −156.36581 |  | 0.0256 |
| VASP | r2scan+rvv10 (spin) | 600 | Be2Cr1Pt1 | 10.870 | 104 | −78.25633 | 0.868 | 0.0000 |
